# A search for the first reaction for F1-1: K2Ca2Ge3F18

Its self-consistent runs, the preliminary ones and those for corrections included. Energies and band edges depend on the cutoff and k-points, and different programs and functionals share no zero
| Program | Functional | Cutoff (eV) | Cell | Å³/atom | k-points | Energy (eV) | Pressure (GPa) | Largest force (eV/Å) |
| --- | --- | --- | --- | --- | --- | --- | --- | --- |
| VASP | r2scan+rvv10 (spin) | 500 | Ca1F6Ge1 | 13.878 | 10 | −68.59895 |  | 0.1273 |
| VASP | r2scan+rvv10 | 600 | Ca1F6Ge1 | 13.299 | 6 | −68.59001 | 0.044 | 0.0072 |
| VASP | r2scan+rvv10 | 600 | Ca1F6Ge1 | 13.299 | 40 | −68.59061 | 0.061 | 0.0076 |
| VASP | r2scan+rvv10 (spin) | 500 | K2Ge1F6 | 13.944 | 12 | −73.98475 |  | 0.0758 |
| VASP | r2scan+rvv10 | 600 | K2Ge1F6 | 13.527 | 10 | −73.98352 | 0.031 | 0.0062 |
| VASP | r2scan+rvv10 | 600 | K2Ge1F6 | 13.527 | 27 | −73.98304 | 0.063 | 0.0064 |
| VASP | r2scan+rvv10 (spin) | 500 | K5F6 | 20.841 | 10 | −86.50619 |  | 0.0716 |
| VASP | r2scan+rvv10 (spin) | 600 | K5F6 | 20.430 | 15 | −86.51679 | −0.032 | 0.0158 |
| VASP | r2scan+rvv10 | 500 | K5F6 | 20.430 | 27 | −86.37787 |  | 0.0421 |
| VASP | r2scan+rvv10 (spin) | 500 | K5F6 | 20.430 | 27 | −86.52058 |  | 0.0178 |
| VASP | r2scan+rvv10 (spin) | 500 | K5F6 | 20.430 | 27 | −86.43965 |  | 0.0715 |
| VASP | r2scan+rvv10 (spin) | 500 | K5F6 | 20.430 | 27 | −86.45495 |  | 0.0664 |
| VASP | r2scan+rvv10 (spin) | 500 | K10F12 | 20.430 | 14 | −172.98710 |  | 0.0468 |
| VASP | r2scan+rvv10 (spin) | 500 | K5F6 | 20.430 | 28 | −86.51987 |  | 0.0171 |
| VASP | r2scan+rvv10 (spin) | 500 | K10F12 | 20.430 | 17 | −172.99358 |  | 0.0561 |
| VASP | r2scan+rvv10 (spin) | 500 | K10F12 | 20.430 | 17 | −172.97662 |  | 0.0417 |
| VASP | r2scan+rvv10 (spin) | 600 | K5F6 | 20.430 | 76 | −86.51590 | −0.023 | 0.0167 |
| VASP | r2scan+rvv10 (spin) | 500 | K1F1 | 18.802 | 10 | −16.90107 |  | 0.0000 |
| VASP | r2scan+rvv10 | 600 | K1F1 | 18.371 | 10 | −16.90203 | 0.036 | 0.0000 |
| VASP | r2scan+rvv10 | 600 | K1F1 | 18.371 | 29 | −16.90196 | 0.000 | 0.0000 |
| VASP | r2scan+rvv10 (spin) | 500 | K1F1 | 16.072 | 14 | −16.82374 |  | 0.0000 |
| VASP | r2scan+rvv10 | 600 | K1F1 | 15.647 | 10 | −16.82588 | 0.038 | 0.0000 |
| VASP | r2scan+rvv10 | 600 | K1F1 | 15.647 | 40 | −16.82576 | 0.028 | 0.0000 |
| VASP | r2scan+rvv10 (spin) | 500 | K2F2 | 24.932 | 10 | −33.23514 |  | 0.0209 |
| VASP | r2scan+rvv10 | 600 | K2F2 | 22.608 | 8 | −33.49053 | −0.103 | 0.0171 |
| VASP | r2scan+rvv10 | 600 | K2F2 | 22.515 | 8 | −33.49071 | −0.004 | 0.0001 |
| VASP | r2scan+rvv10 | 600 | K2F2 | 22.515 | 32 | −33.49087 | −0.010 | 0.0000 |
| VASP | r2scan+rvv10 (spin) | 500 | Ca1F2 | 13.533 | 10 | −30.16720 |  | 0.0000 |
| VASP | r2scan+rvv10 | 600 | Ca1F2 | 13.219 | 8 | −30.17697 | 0.034 | 0.0000 |
| VASP | r2scan+rvv10 | 600 | Ca1F2 | 13.219 | 29 | −30.17707 | 0.015 | 0.0000 |
| VASP | r2scan+rvv10 (spin) | 500 | K4Ge2F12 | 14.406 | 8 | −147.86744 |  | 0.0738 |
| VASP | r2scan+rvv10 | 600 | K4Ge2F12 | 13.961 | 6 | −147.85639 | −0.001 | 0.0059 |
| VASP | r2scan+rvv10 | 600 | K4Ge2F12 | 13.961 | 18 | −147.85622 | −0.029 | 0.0060 |
